# Powder patterns and thermal motion: Ag4B2OF8, polymorph S2

DFT here is VASP in r²SCAN+rVV10.

The nominal charges in Ag4B2OF8 are Ag +1, B +3, O -2 and F -1.

Conventional cell of polymorph S2 at 300 K, from DFT's static cell and the learned potential's expansion by zero-point and thermal motion together
| Space group | a (Å) | b | c | α (°) | β | γ |
| --- | --- | --- | --- | --- | --- | --- |
| P2_1 | 8.922 | 7.411 | 12.529 | 90.0 | 110.8 | 90.0 |

Its highest X-ray peaks from 2θ = 3.1° to 70°, simulated for a wavelength of 1.5406 Å and lines 0.12° wide, each given by the reflection that adds the most at its top, and how far the learned potential's own cell would shift that
| h k l | d (Å) | 2θ (°) | Peak's height (highest = 100) | Shift in 2θ (°) |
| --- | --- | --- | --- | --- |
| 0 0 1 | 11.710 | 7.54 | 49 | 0.03 |
| 0 0 3 | 3.903 | 22.76 | 35 | 0.09 |
| 2 0 2 | 2.938 | 30.40 | 97 | 0.14 |
| 2 2 −1 | 2.851 | 31.36 | 100 | −0.49 |
| 0 2 3 | 2.688 | 33.31 | 76 | −0.24 |
| 2 2 2 | 2.302 | 39.09 | 60 | −0.15 |

Mean square displacements in S2 at 300 K, in the learned potential (Å²)
| B | O | F | Ag |
| --- | --- | --- | --- |
| 0.0181 | 0.0182 | 0.0290 | 0.0259 |

Limits and warnings
Texture, absorption, anomalous scattering and diffuse scattering are left out.
Neutrons are strongly absorbed by natural B, and that absorption is left out.
In S2 55% of the rms force at 600 K isn't harmonic, so its values at that temperature and above are rough.
For Ag in S2 45% of the rms force isn't harmonic at 300 K, so that element's motion is rough from there.
No separate long-range electric term is added to the phonons, so the splitting of longitudinal from transverse optical modes is missing at Γ and rough near it.
